# A comparison of magnetic orders under pressure for S942: CeTm3Ga2

Its self-consistent runs, the preliminary ones and those for corrections included. Energies and band edges depend on the program, functional, cutoff and k-points. Any trial strains, which set the cells' shapes, are among them. They are of more than one order of the spins. VASP's pressures are less well converged than its energies
| Program | Functional | Cutoff (eV) | Cell | Å³/atom | k-points | Energy (eV) | Pressure (GPa) | Largest force (eV/Å) |
| --- | --- | --- | --- | --- | --- | --- | --- | --- |
| VASP | r2scan (spin, Tm 4f in the core) | 600 | Ce2Tm6Ga4 | 23.983 | 69 | −323.95344 | 0.851 | 0.0001 |
| VASP | r2scan (spin, Tm 4f in the core) | 600 | Ce2Tm6Ga4 | 24.224 | 69 | −323.95921 | 0.181 | 0.0012 |
| VASP | r2scan (spin, Tm 4f in the core) | 600 | Ce2Tm6Ga4 | 24.224 | 69 | −323.95855 | 0.425 | 0.0022 |
| VASP | r2scan (spin, Tm 4f in the core) | 600 | Ce2Tm6Ga4 | 24.224 | 69 | −323.95811 | 0.217 | 0.0014 |
| VASP | r2scan (spin, Tm 4f in the core) | 600 | Ce2Tm6Ga4 | 23.508 | 69 | −323.90090 | 2.251 | 0.0021 |
| VASP | r2scan (spin, Tm 4f in the core) | 600 | Ce2Tm6Ga4 | 24.467 | 69 | −323.96095 | −0.345 | 0.0011 |
| VASP | r2scan (spin, Tm 4f in the core) | 600 | Ce2Tm6Ga4 | 23.508 | 69 | −323.90099 | 2.196 | 0.0010 |
| VASP | r2scan (spin, Tm 4f in the core) | 600 | Ce2Tm6Ga4 | 24.467 | 69 | −323.96095 | −0.380 | 0.0009 |
| VASP | r2scan (spin, Tm 4f in the core) | 600 | Ce4Tm12Ga8 | 23.508 | 27 | −647.80052 | 2.221 | 0.0057 |
| VASP | r2scan (spin, Tm 4f in the core) | 600 | Ce4Tm12Ga8 | 23.983 | 27 | −647.90640 | 0.855 | 0.0044 |
| VASP | r2scan (spin, Tm 4f in the core) | 600 | Ce4Tm12Ga8 | 24.467 | 27 | −647.92238 | −0.379 | 0.0034 |
| VASP | r2scan (spin, Tm 4f in the core) | 600 | Ce4Tm12Ga8 | 23.508 | 27 | −647.75465 | 2.187 | 0.0354 |
| VASP | r2scan (spin, Tm 4f in the core) | 600 | Ce4Tm12Ga8 | 23.983 | 27 | −647.86249 | 0.874 | 0.0363 |
| VASP | r2scan (spin, Tm 4f in the core) | 600 | Ce4Tm12Ga8 | 24.467 | 27 | −647.88121 | −0.315 | 0.0382 |
